# A search for the first reaction for F2-1: Na13Li5Cu4Ag2Cl24

Its self-consistent runs, the preliminary ones and those for corrections included. Energies and band edges depend on the cutoff and k-points, and different programs and functionals share no zero
| Program | Functional | Cutoff (eV) | Cell | Å³/atom | k-points | Energy (eV) | Pressure (GPa) | Largest force (eV/Å) |
| --- | --- | --- | --- | --- | --- | --- | --- | --- |
| VASP | r2scan+rvv10 (spin) | 500 | Ag1Cl1 | 21.444 | 10 | −25.80402 |  | 0.0000 |
| VASP | r2scan+rvv10 | 600 | Ag1Cl1 | 20.829 | 8 | −25.82017 | 0.029 | 0.0000 |
| VASP | r2scan+rvv10 | 600 | Ag1Cl1 | 20.829 | 29 | −25.83056 | 0.046 | 0.0000 |
| VASP | r2scan+rvv10 (spin) | 500 | Cl4Cu3 | 20.841 | 8 | −59.62369 |  | 0.0148 |
| VASP | r2scan+rvv10 | 600 | Cl4Cu3 | 20.210 | 12 | −59.58396 | −0.015 | 0.0041 |
| VASP | r2scan+rvv10 (spin) | 500 | Cl4Cu3 | 20.210 | 18 | −59.60930 |  | 0.0197 |
| VASP | r2scan+rvv10 | 500 | Cl4Cu3 | 20.210 | 18 | −59.59861 |  | 0.0186 |
| VASP | r2scan+rvv10 (spin) | 500 | Cl4Cu3 | 20.210 | 18 | −59.60930 |  | 0.0210 |
| VASP | r2scan+rvv10 (spin) | 500 | Cl4Cu3 | 20.210 | 21 | −59.60930 |  | 0.0203 |
| VASP | r2scan+rvv10 (spin) | 600 | Cl4Cu3 | 20.210 | 48 | −59.61347 | 0.206 | 0.0221 |
| VASP | r2scan+rvv10 (spin) | 500 | Li1Cl1 | 16.998 | 10 | −14.03082 |  | 0.0000 |
| VASP | r2scan+rvv10 | 600 | Li1Cl1 | 16.451 | 10 | −14.03993 | −0.006 | 0.0000 |
| VASP | r2scan+rvv10 | 600 | Li1Cl1 | 16.451 | 35 | −14.04104 | 0.012 | 0.0000 |
| VASP | r2scan+rvv10 (spin) | 500 | Na1Cl1 | 21.943 | 10 | −13.30872 |  | 0.0000 |
| VASP | r2scan+rvv10 | 600 | Na1Cl1 | 21.407 | 8 | −13.31157 | 0.001 | 0.0000 |
| VASP | r2scan+rvv10 | 600 | Na1Cl1 | 21.407 | 22 | −13.31332 | 0.087 | 0.0000 |
| VASP | r2scan+rvv10 (spin) | 500 | Ca10F5 | 28.522 | 6 | −161.09037 |  | 0.1513 |
| VASP | r2scan+rvv10 (spin) | 600 | Ca10F5 | 28.141 | 13 | −161.16098 | 0.001 | 0.0217 |
| VASP | r2scan+rvv10 | 500 | Ca10F5 | 28.141 | 21 | −160.84769 |  | 0.0893 |
| VASP | r2scan+rvv10 (spin) | 500 | Ca10F5 | 28.141 | 21 | −160.88965 |  | 0.1004 |
| VASP | r2scan+rvv10 (spin) | 600 | Ca10F5 | 28.141 | 36 | −161.15310 | −0.012 | 0.0389 |
| VASP | r2scan+rvv10 (spin) | 500 | Ca2F6 | 11.819 | 18 | −65.28829 |  | 0.0969 |
| VASP | r2scan+rvv10 (spin) | 600 | Ca2F6 | 11.754 | 32 | −65.27925 | −0.020 | 0.0066 |
| VASP | r2scan+rvv10 | 500 | Ca2F6 | 11.754 | 48 | −65.31796 |  | 0.0133 |
| VASP | r2scan+rvv10 (spin) | 500 | Ca2F6 | 11.754 | 48 | −65.28390 |  | 0.0110 |
| VASP | r2scan+rvv10 (spin) | 500 | Ca2F6 | 11.754 | 48 | −65.28541 |  | 0.0081 |
| VASP | r2scan+rvv10 (spin) | 500 | Ca2F6 | 11.754 | 48 | −65.31796 |  | 0.0141 |
| VASP | r2scan+rvv10 (spin) | 500 | Ca4F12 | 11.754 | 42 | −130.63603 |  | 0.0121 |
| VASP | r2scan+rvv10 (spin) | 500 | Ca2F6 | 11.754 | 53 | −65.28646 |  | 0.0108 |
| VASP | r2scan+rvv10 (spin) | 500 | Ca4F12 | 11.754 | 28 | −130.64431 |  | 0.0169 |
| VASP | r2scan+rvv10 | 600 | Ca2F6 | 11.754 | 138 | −65.28955 | −0.586 | 0.0094 |
| VASP | r2scan+rvv10 (spin) | 500 | Ca1F2 | 13.533 | 10 | −30.16720 |  | 0.0000 |
| VASP | r2scan+rvv10 | 600 | Ca1F2 | 13.219 | 8 | −30.17696 | 0.033 | 0.0000 |
| VASP | r2scan+rvv10 | 600 | Ca1F2 | 13.219 | 29 | −30.17707 | 0.015 | 0.0000 |
| VASP | r2scan+rvv10 (spin) | 500 | Ca4F8 | 12.305 | 12 | −120.42224 |  | 0.0464 |
| VASP | r2scan+rvv10 | 600 | Ca4F8 | 12.062 | 10 | −120.42164 | −0.067 | 0.0078 |
| VASP | r2scan+rvv10 | 600 | Ca4F8 | 12.062 | 36 | −120.42181 | −0.010 | 0.0057 |
| VASP | r2scan+rvv10 (spin) | 500 | Ca2F4 | 15.940 | 12 | −59.77253 |  | 0.0643 |
| VASP | r2scan+rvv10 | 600 | Ca2F4 | 15.615 | 9 | −59.76114 | 0.025 | 0.0021 |
| VASP | r2scan+rvv10 | 600 | Ca2F4 | 15.615 | 33 | −59.76117 | −0.000 | 0.0021 |
| VASP | r2scan+rvv10 (spin) | 500 | Li1F1 | 8.176 | 20 | −13.27824 |  | 0.0000 |
| VASP | r2scan+rvv10 | 600 | Li1F1 | 7.865 | 16 | −13.28396 | 0.098 | 0.0000 |
| VASP | r2scan+rvv10 | 600 | Li1F1 | 7.865 | 56 | −13.28395 | −0.220 | 0.0000 |
| VASP | r2scan+rvv10 (spin) | 500 | Ca2Cl2F2 | 17.143 | 12 | −61.98026 |  | 0.0493 |
| VASP | r2scan+rvv10 | 600 | Ca2Cl2F2 | 16.793 | 9 | −61.99721 | 0.040 | 0.0130 |
| VASP | r2scan+rvv10 | 600 | Ca2Cl2F2 | 16.793 | 30 | −61.99753 | 0.082 | 0.0132 |
| VASP | r2scan+rvv10 (spin) | 500 | Na3Ag1Cl4 | 21.967 | 8 | −65.69444 |  | 0.0060 |
| VASP | r2scan+rvv10 | 600 | Na3Ag1Cl4 | 21.201 | 5 | −65.72911 | 0.034 | 0.0009 |
| VASP | r2scan+rvv10 | 600 | Na3Ag1Cl4 | 21.201 | 20 | −65.74154 | 0.103 | 0.0002 |
| VASP | r2scan+rvv10 (spin) | 500 | Cu4Li2Cl8 | 18.862 | 10 | −112.12367 |  | 0.1153 |
| VASP | r2scan+rvv10 (spin) | 600 | Cu4Li2Cl8 | 18.596 | 10 | −112.15432 | 0.018 | 0.0050 |
| VASP | r2scan+rvv10 (spin) | 600 | Cu4Li2Cl8 | 18.596 | 34 | −112.15460 | 0.037 | 0.0049 |
| VASP | r2scan+rvv10 | 500 | Cu4Li2Cl8 | 18.596 | 14 | −111.89604 |  | 0.1055 |
| VASP | r2scan+rvv10 (spin) | 500 | Cu4Li2Cl8 | 18.596 | 14 | −112.14172 |  | 0.0051 |
| VASP | r2scan+rvv10 (spin) | 500 | Cu4Li2Cl8 | 18.596 | 14 | −112.14172 |  | 0.0041 |
| VASP | r2scan+rvv10 (spin) | 500 | Cu4Li2Cl8 | 18.596 | 14 | −112.12826 |  | 0.0262 |
| VASP | r2scan+rvv10 (spin) | 500 | Cu8Li4Cl16 | 18.596 | 11 | −224.27353 |  | 0.0242 |
| VASP | r2scan+rvv10 (spin) | 500 | Cu4Li2Cl8 | 18.596 | 17 | −112.14204 |  | 0.0056 |
| VASP | r2scan+rvv10 (spin) | 600 | Cu4Li2Cl8 | 18.596 | 24 | −112.15414 | 0.043 | 0.0048 |
| VASP | r2scan+rvv10 (spin) | 500 | Na5Cl6Li1 | 21.153 | 10 | −80.46149 |  | 0.0303 |
| VASP | r2scan+rvv10 | 600 | Na5Cl6Li1 | 20.565 | 8 | −80.49197 | 0.021 | 0.0051 |
| VASP | r2scan+rvv10 | 600 | Na5Cl6Li1 | 20.565 | 33 | −80.49394 | 0.132 | 0.0044 |
| VASP | r2scan+rvv10 (spin) | 500 | Na4Ag1Cl5 | 21.953 | 9 | −78.99298 |  | 0.0196 |
| VASP | r2scan+rvv10 | 600 | Na4Ag1Cl5 | 21.235 | 6 | −79.04038 | 0.027 | 0.0055 |
| VASP | r2scan+rvv10 | 600 | Na4Ag1Cl5 | 21.235 | 24 | −79.04190 | 0.128 | 0.0052 |
